# A search for hops corrected by DFT for S7: Zn4HI7

Its self-consistent runs
| Program | Functional | Cutoff (eV) | Cell | Å³/atom | k-points | Energy (eV) | Pressure (GPa) | Largest force (eV/Å) |
| --- | --- | --- | --- | --- | --- | --- | --- | --- |
| VASP | r2scan+rvv10 (charge +1) | 600 | Zn24H5I42 | 34.274 | 1 | −1284.29225 | −0.708 | 1.5198 |
| VASP | r2scan+rvv10 (charge +1) | 600 | Zn24H5I42 | 34.274 | 1 | −1284.99085 | −0.645 | 1.1957 |
| VASP | r2scan+rvv10 (charge +1) | 600 | Zn24H5I42 | 34.274 | 1 | −1285.37779 | −0.516 | 0.8819 |
| VASP | r2scan+rvv10 (charge +1) | 600 | Zn24H5I42 | 34.274 | 1 | −1285.66016 | −0.558 | 0.6970 |
| VASP | r2scan+rvv10 (charge +1) | 600 | Zn24H5I42 | 34.274 | 1 | −1285.87941 | −0.524 | 0.5267 |
| VASP | r2scan+rvv10 (charge +1) | 600 | Zn24H5I42 | 34.274 | 1 | −1286.05432 | −0.482 | 0.4039 |
| VASP | r2scan+rvv10 (charge +1) | 600 | Zn24H5I42 | 34.274 | 1 | −1286.17783 | −0.578 | 0.2131 |
| VASP | r2scan+rvv10 (charge +1) | 600 | Zn24H5I42 | 34.274 | 1 | −1282.36688 | −0.664 | 1.0287 |
| VASP | r2scan+rvv10 (charge +1) | 600 | Zn24H5I42 | 34.274 | 1 | −1282.72435 | −0.704 | 0.4442 |
| VASP | r2scan+rvv10 (charge +1) | 600 | Zn24H5I42 | 34.274 | 1 | −1282.78349 | −0.641 | 0.6056 |
| VASP | r2scan+rvv10 (charge +1) | 600 | Zn24H5I42 | 34.274 | 1 | −1282.75425 | −0.620 | 0.9031 |
| VASP | r2scan+rvv10 (charge +1) | 600 | Zn24H5I42 | 34.274 | 1 | −1282.72301 | −0.527 | 1.4878 |
| VASP | r2scan+rvv10 (charge +1) | 600 | Zn24H5I42 | 34.274 | 1 | −1282.81376 | −0.618 | 0.1732 |
| VASP | r2scan+rvv10 (charge +1) | 600 | Zn24H5I42 | 34.274 | 1 | −1282.82603 | −0.648 | 0.1567 |
